# The insertion of one atom for F1-1: Na2Li3In2Cu3Ag2Sn4S2O12

Its self-consistent runs, the preliminary ones and those for corrections included. Energies and band edges depend on the cutoff and k-points, and different programs and functionals share no zero
| Program | Functional | Cutoff (eV) | Cell | Å³/atom | k-points | Energy (eV) | Pressure (GPa) | Largest force (eV/Å) |
| --- | --- | --- | --- | --- | --- | --- | --- | --- |
| VASP | r2scan+rvv10 | 600 | Na2Li3Ag2Cu3In2Sn4O13S2 | 13.866 | 7 | −364.82826 | 0.473 | 0.9751 |
| VASP | r2scan+rvv10 (spin) | 600 | Na2Li3Ag2Cu3In2Sn4O13S2 | 13.866 | 7 | −364.82827 | 0.485 | 0.9784 |
| VASP | r2scan+rvv10 (spin) | 600 | Na2Li3Ag2Cu3In2Sn4O13S2 | 13.866 | 7 | −364.82826 | 0.488 | 0.9773 |
| VASP | r2scan+rvv10 | 600 | Na2Li3Ag2Cu3In2Sn4O13S2 | 13.832 | 7 | −364.94953 | 0.032 | 0.0357 |
| VASP | r2scan+rvv10 (spin) | 600 | Na2Li3Ag2Cu3In2Sn4O13S2 | 13.854 | 7 | −364.94980 | −0.026 | 0.0224 |
| VASP | r2scan+rvv10 (spin) | 600 | Na2Li3Ag2Cu3In2Sn4O13S2 | 13.854 | 7 | −364.94973 | 0.011 | 0.0232 |
| VASP | r2scan+rvv10 (spin) | 600 | Na2Li3Ag2Cu3In2Sn4O13S2 | 13.847 | 7 | −364.95010 | −0.018 | 0.0203 |
| VASP | r2scan+rvv10 (spin) | 600 | Na2Li3Ag2Cu3In2Sn4O13S2 | 13.851 | 7 | −364.94977 | 0.009 | 0.0324 |
| VASP | r2scan+rvv10 | 600 | Na2Li3Ag2Cu3In2Sn4O13S2 | 13.864 | 7 | −364.95003 | 0.012 | 0.0126 |
| VASP | r2scan+rvv10 | 600 | Na2Li3Ag2Cu3In2Sn4O13S2 | 13.864 | 19 | −364.94931 | −0.144 | 0.0092 |
| VASP | r2scan+rvv10 | 600 | Na2Li3Ag2Cu3In2Sn4O12S2 | 14.099 | 7 | −357.03046 | −0.081 | 0.0189 |
| VASP | r2scan+rvv10 | 600 | Na2Li3Ag2Cu3In2Sn4O12S2 | 14.099 | 19 | −357.03020 | 0.096 | 0.0192 |
| VASP | r2scan+rvv10 | 600 | Na2Li3Ag2Cu3In2Sn4O12S2 | 14.079 | 7 | −357.03037 | −0.056 | 0.0202 |
| VASP | r2scan+rvv10 | 600 | Na2Li3Ag2Cu3In2Sn4O12S2 | 14.079 | 19 | −357.02996 | 0.071 | 0.0155 |
| VASP | r2scan+rvv10 | 600 | Na2Li3Ag2Cu3In2Sn4O13S2 | 13.864 | 19 | −364.94937 | −0.212 | 0.0264 |
| VASP | r2scan+rvv10 (spin) | 500 | In16O24 | 13.093 | 4 | −570.43758 |  | 0.0326 |
| VASP | r2scan+rvv10 | 600 | In16O24 | 13.003 | 3 | −570.41631 | 0.024 | 0.0049 |
| VASP | r2scan+rvv10 | 600 | In16O24 | 13.003 | 8 | −570.43170 | 0.065 | 0.0064 |
| VASP | r2scan+rvv10 (spin) | 500 | Sn2O4 | 12.091 | 15 | −83.33456 |  | 0.0493 |
| VASP | r2scan+rvv10 | 600 | Sn2O4 | 12.034 | 12 | −83.33603 | −0.226 | 0.0032 |
| VASP | r2scan+rvv10 | 600 | Sn2O4 | 12.034 | 42 | −83.34061 | −0.148 | 0.0051 |
| VASP | r2scan+rvv10 (spin) | 500 | Na1In1S2 | 21.059 | 10 | −45.67285 |  | 0.0413 |
| VASP | r2scan+rvv10 | 600 | Na1In1S2 | 20.640 | 8 | −45.62071 | 0.138 | 0.0192 |
| VASP | r2scan+rvv10 | 600 | Na1In1S2 | 20.640 | 35 | −45.68149 | 0.060 | 0.0417 |
| VASP | r2scan+rvv10 (spin) | 500 | Li4Sn2O6 | 9.649 | 15 | −124.83000 |  | 0.0270 |
| VASP | r2scan+rvv10 | 600 | Li4Sn2O6 | 9.570 | 10 | −124.84735 | 0.087 | 0.0088 |
| VASP | r2scan+rvv10 | 600 | Li4Sn2O6 | 9.570 | 60 | −124.85040 | 0.076 | 0.0086 |
| VASP | r2scan+rvv10 (spin) | 500 | Na4S2O8 | 12.435 | 12 | −103.03082 |  | 0.0555 |
| VASP | r2scan+rvv10 | 600 | Na4S2O8 | 12.143 | 7 | −103.09043 | 0.019 | 0.0029 |
| VASP | r2scan+rvv10 | 600 | Na4S2O8 | 12.143 | 28 | −103.09106 | 0.049 | 0.0031 |
| VASP | r2scan+rvv10 (spin) | 500 | Na4In4Sn4O16 | 12.288 | 8 | −346.30389 |  | 0.1001 |
| VASP | r2scan+rvv10 | 600 | Na4In4Sn4O16 | 12.152 | 8 | −346.31914 | 0.001 | 0.0151 |
| VASP | r2scan+rvv10 | 600 | Na4In4Sn4O16 | 12.152 | 20 | −346.32817 | 0.006 | 0.0152 |
